# Charges and bonding: La2CeZn3Pb3Br21, polymorph S556

The nominal charges in La2CeZn3Pb3Br21 are La +3, Ce +3, Zn +2, Pb +2 and Br -1.

Charges and bonding of La2CeZn3Pb3Br21 in polymorph S556
Structure: S556 (P1), 60 atoms
Spins: collinear, with opposed sublattices, the lowest order found in this cell; U − J: Ce 7.1 eV, as calculated in VASP for this composition, from linear response
Method: Bader basins of the density in r²SCAN+U with rVV10, by critic2

Bader charges (e) and basin volumes (Å³), as each element's mean (± is the change with lighter settings and to HSE06, and at least 0.01)
La: +2.02 ± 0.03, nominal charge +3, volume 21.4
Ce: +2.04 ± 0.01, nominal charge +3, volume 20.6
Zn: +1.03 ± 0.01, nominal charge +2, volume 13.8, sites from +1.02 to +1.05
Pb: +1.23 ± 0.03, nominal charge +2, volume 24.3, sites from +1.22 to +1.24
Br: -0.61 ± 0.01, nominal charge -1, volume 35.0, sites from -0.72 to -0.51
Nominal charges are assumed with the formula, for every polymorph alike, and need not be this structure's oxidation states

Hirshfeld charges (e), as each element's mean
La +0.34, Ce +0.37, Zn +0.33, Pb +0.42, Br -0.16

Least density on the line between neighbours (e/Å³), as a mean, with their mean distance and the ELF there
Zn–Br: 0.43 at 2.43 Å, ELF 0.27
Ce–Br: 0.22 at 3.05 Å, ELF 0.17
La–Br: 0.21 at 3.09 Å, ELF 0.18
Pb–Br: 0.18 at 3.13 Å, ELF 0.17

Range of the smooth density's electrostatic energy at the nuclei, among each element's sites (eV; not core levels: no exchange, correlation or one-centre terms)
La 0.13, Ce 0.04, Zn 0.40, Pb 0.13, Br 1.18

Moments of 0.1 μB or more, in spheres (radii Ce 1.33 Å; the spin outside is missed, so projected moments can be larger)
Ce +1.00, -1.00

Wall time and hardware
r²SCAN+rVV10+U, self-consistent (for the charges), in VASP at 600 eV, 60 atoms of S556 (P1), 8 k-points, 330 bands: 7219 s on 60 CPU cores (AMD EPYC)
r²SCAN+rVV10+U, ELF of converged orbitals (for the charges), in VASP at 600 eV, 60 atoms of S556 (P1), 8 k-points, 330 bands: 34 s on 60 CPU cores (AMD EPYC)
r²SCAN+U, self-consistent (for the charges' error bars), in VASP at 500 eV, 60 atoms of S556 (P1), 1 k-point, 330 bands: 641 s on 30 CPU cores (AMD EPYC)
HSE06, self-consistent from converged r²SCAN+U orbitals (for the charges' error bars), in VASP at 500 eV, 60 atoms of S556 (P1), 1 k-point, 360 bands: 1575 s on 30 CPU cores (AMD EPYC)
Bader basins in critic2, 60 atoms of S556 (P1), grid 180×216×270: 27.1 s with 16 CPU threads (AMD EPYC)
Hirshfeld charges in critic2, 60 atoms of S556 (P1), grid 180×216×270: 28.9 s with 16 CPU threads (AMD EPYC)
